# Phonons of BPCl6 in DFT: Al3Co2Cu9B2P2Cl36

Calculated with VASP (r²SCAN+rVV10) and phonopy.

## The displacements

| Run | Atom | Displacement (Å) | Energy above the undisplaced cell (meV) | Restoring force over displacement (eV/Å²) | Electronic steps |
| --- | --- | --- | --- | --- | --- |
| 1 | B 1 | 0.0000 0.0168 0.0109 | 3.53 | 17.810 | 9 |
| 2 | B 1 | 0.0172 0.0000 0.0102 | 3.16 | 16.393 | 9 |
| 3 | P 9 | 0.0000 0.0168 0.0109 | 5.18 | 25.802 | 9 |
| 4 | P 9 | 0.0172 0.0000 0.0102 | 5.18 | 25.404 | 9 |
| 5 | Cl 17 | 0.0000 0.0168 0.0109 | 0.90 | 4.457 | 9 |
| 6 | Cl 17 | 0.0172 0.0000 0.0102 | 0.86 | 4.731 | 9 |
| 7 | Cl 25 | 0.0000 0.0168 0.0109 | 0.75 | 4.063 | 9 |
| 8 | Cl 25 | 0.0172 0.0000 0.0102 | 1.09 | 5.809 | 9 |
| 9 | Cl 33 | 0.0000 0.0168 0.0109 | 1.40 | 8.347 | 9 |
| 10 | Cl 33 | 0.0000 −0.0168 0.0109 | 2.43 | 11.037 | 9 |
| 11 | Cl 33 | 0.0172 0.0000 0.0102 | 1.32 | 6.708 | 9 |
| 12 | Cl 49 | 0.0000 0.0168 0.0109 | 2.64 | 13.792 | 9 |
| 13 | Cl 49 | 0.0000 −0.0168 0.0109 | 1.73 | 7.488 | 9 |
| 14 | Cl 49 | 0.0172 0.0000 0.0102 | 1.75 | 8.315 | 9 |
| 15 | B 1 | 0.0000 −0.0168 −0.0109 | 3.58 | 17.679 | 9 |
| 16 | B 1 | −0.0172 0.0000 −0.0102 | 3.47 | 16.687 | 9 |
| 17 | P 9 | 0.0000 −0.0168 −0.0109 | 5.27 | 26.394 | 9 |
| 18 | P 9 | −0.0172 0.0000 −0.0102 | 5.06 | 25.711 | 9 |
| 19 | Cl 17 | 0.0000 −0.0168 −0.0109 | 0.91 | 4.496 | 9 |
| 20 | Cl 17 | −0.0172 0.0000 −0.0102 | 1.04 | 4.706 | 9 |
| 21 | Cl 25 | 0.0000 −0.0168 −0.0109 | 0.87 | 3.999 | 9 |
| 22 | Cl 25 | −0.0172 0.0000 −0.0102 | 1.20 | 5.656 | 9 |
| 23 | Cl 33 | 0.0000 −0.0168 −0.0109 | 1.89 | 8.025 | 9 |
| 24 | Cl 33 | 0.0000 0.0168 −0.0109 | 2.12 | 11.678 | 9 |
| 25 | Cl 33 | −0.0172 0.0000 −0.0102 | 1.39 | 6.800 | 9 |
| 26 | Cl 49 | 0.0000 −0.0168 −0.0109 | 2.71 | 12.927 | 9 |
| 27 | Cl 49 | 0.0000 0.0168 −0.0109 | 1.32 | 7.675 | 9 |
| 28 | Cl 49 | −0.0172 0.0000 −0.0102 | 1.53 | 8.054 | 9 |

## The run that the report quotes

```
DAV:   3    -0.470765105310E+03   -0.46924E-03   -0.24873E-01   592   0.110E+00    0.977E-01
DAV:   4    -0.470765674122E+03   -0.56881E-03   -0.43645E-02   656   0.512E-01    0.527E-01
DAV:   5    -0.470766017542E+03   -0.34342E-03   -0.46579E-03   648   0.146E-01    0.360E-01
DAV:   6    -0.470766146064E+03   -0.12852E-03   -0.13250E-03   696   0.810E-02    0.558E-02
DAV:   7    -0.470766142809E+03    0.32553E-05   -0.20619E-04   616   0.342E-02    0.368E-02
DAV:   8    -0.470766136705E+03    0.61037E-05   -0.39331E-05   640   0.123E-02    0.190E-02
DAV:   9    -0.470766137699E+03   -0.99427E-06   -0.81258E-06   520   0.655E-03
   1 F= -.47076614E+03 E0= -.47076614E+03  d E =-.335690E-12
```

```
  FREE ENERGIE OF THE ION-ELECTRON SYSTEM (eV)
  ---------------------------------------------------
  free  energy   TOTEN  =      -470.76613770 eV

  energy  without entropy=     -470.76613770  energy(sigma->0) =     -470.76613770
 POSITION                                       TOTAL-FORCE (eV/Angst)
 -----------------------------------------------------------------------------------
      7.40275      7.73284     10.58214        -0.032542      0.000000     -0.107574
      7.40275     -2.57761     10.58214         0.013627      0.000000      0.003181
      1.70424     -2.57761      6.21164         0.003655      0.000000     -0.002652
      1.70424      7.73284      6.21164         0.001101      0.000000     -0.004746
      3.99427      2.57761      9.57039        -0.007399     -0.003206     -0.001499
      3.99427     -7.73284      9.57039        -0.007399      0.003206     -0.001499
      9.69277     -7.73284     13.94090        -0.008004     -0.000239      0.002813
      9.69277      2.57761     13.94090        -0.008004      0.000239      0.002813
      6.83469     -2.57761     15.35993         0.446251     -0.000000      0.248538
      6.85192     -2.57761      8.65257        -0.001830      0.000000     -0.000566
      1.15341      7.73284      8.14121        -0.012993      0.000000     -0.005150
      1.15341     -2.57761      8.14121        -0.010785     -0.000000     -0.001431
      4.54510      2.57761     11.49996         0.004093      0.003047      0.000830
      4.54510      2.57761      4.78245         0.004093     -0.003047      0.000830
     10.24360      2.57761     12.01133         0.004331      0.000596      0.000756
     10.24360     -7.73284     12.01133         0.004331     -0.000596      0.000756
      8.38567     -2.57761     14.10877        -0.088883      0.000000      0.022471
      8.38567     -2.57761      7.39126         0.003545      0.000000      0.001081
      2.68717      7.73284      9.40252         0.009295      0.000000      0.004421
      2.68717     -2.57761      9.40252         0.007893      0.000000      0.000314
      3.01134      2.57761     12.76128        -0.005708     -0.000169     -0.000278
      3.01134      2.57761      6.04376        -0.005708      0.000169     -0.000278
      8.70985      2.57761     10.75001        -0.005466     -0.000075      0.000920
      8.70985     -7.73284     10.75001        -0.005466      0.000075      0.000920
      5.80412      7.73284     11.47249        -0.008971     -0.000000      0.021702
      5.80412     -2.57761     11.47249        -0.004803      0.000000      0.008774
      0.10562     -2.57761      5.32129         0.001096     -0.000000     -0.005413
      0.10562      7.73284      5.32129         0.002524      0.000000     -0.003548
      5.59289      2.57761      8.68005         0.001137      0.002109     -0.007141
      5.59289     -7.73284      8.68005         0.001137     -0.002109     -0.007141
     11.29140     -7.73284     14.83124         0.000802      0.000058      0.005932
     11.29140      2.57761     14.83124         0.000802     -0.000058      0.005932
      8.36841      6.20055     10.77983        -0.014972      0.030904     -0.007954
      8.36841     -4.10991     10.77983        -0.001723      0.014082      0.001628
      2.66990     -1.04532      6.01395         0.000709     -0.012400     -0.004115
      2.66990     -1.04532     12.73146         0.001535     -0.012413     -0.003306
      3.02861      1.04532      9.37270         0.000918      0.015203     -0.003565
      3.02861      1.04532      2.65519         0.000140      0.012200     -0.003978
      8.72712     -6.20055     14.13859         0.001646     -0.012881      0.003569
      8.72712      4.10991     14.13859         0.000419     -0.013074      0.003696
      3.02861      4.10991      9.37270         0.000140     -0.012200     -0.003978
      3.02861     -6.20055      9.37270         0.000918     -0.015203     -0.003565
      8.72712      1.04532      7.42108         0.000419      0.013074      0.003696
      8.72712      1.04532     14.13859         0.001646      0.012881      0.003569
      8.36841     -1.04532     17.49734        -0.014972     -0.030904     -0.007954
      8.36841     -1.04532     10.77983        -0.001723     -0.014082      0.001628
      2.66990     -4.10991      6.01395         0.000709      0.012400     -0.004115
      2.66990      6.20055      6.01395         0.001535      0.012413     -0.003306
      5.75849      6.13689      8.20624        -0.141978     -0.140359     -0.081305
      5.75849     -4.17357      8.20624        -0.003209      0.008565     -0.006089
      0.05998     -0.98166      1.87003        -0.000571     -0.010016      0.005595
      0.05998     -0.98166      8.58754        -0.001202     -0.010624      0.005131
      5.63853      0.98166     11.94629         0.003880      0.007658      0.004626
      5.63853      0.98166      5.22878         0.002602      0.009305      0.005277
     11.33703      4.17357     11.56499         0.001791     -0.008810     -0.005761
     11.33703     -6.13689     11.56499         0.002140     -0.008291     -0.005482
      5.63853      4.17357     11.94629         0.002602     -0.009305      0.005277
      5.63853     -6.13689     11.94629         0.003880     -0.007658      0.004626
     11.33703      0.98166     11.56499         0.002140      0.008291     -0.005482
     11.33703      0.98166     18.28251         0.001791      0.008810     -0.005761
      5.75849     -0.98166     14.92375        -0.141978      0.140359     -0.081305
      5.75849     -0.98166      8.20624        -0.003209     -0.008565     -0.006089
      0.05998      6.13689      8.58754        -0.000571      0.010016      0.005595
      0.05998     -4.17357      8.58754        -0.001202      0.010624      0.005131
 -----------------------------------------------------------------------------------
    total drift:                                0.000204     -0.000000      0.000151
```

## Frequencies at the wave vectors that the supercell holds, in THz

(0.500, 0.500, 0.500): 1.19 1.19 1.19 1.19 1.38 1.38 1.38 1.38 1.48 1.48 1.48 1.48 1.60 1.60 1.60 1.60 1.81 1.81 1.81 1.81 1.95 1.95 1.95 1.95 2.16 2.16 2.16 2.16 2.97 2.97 2.97 2.97 3.20 3.20 3.20 3.20 4.50 4.50 4.50 4.50 4.91 4.91 4.91 4.91 4.96 4.96 4.96 4.96 6.31 6.31 6.31 6.31 6.40 6.40 6.40 6.40 8.00 8.00 8.00 8.00 8.03 8.03 8.03 8.03 8.70 8.70 8.70 8.70 11.51 11.51 11.51 11.51 14.73 14.73 14.73 14.73 17.45 17.45 17.45 17.45 17.57 17.57 17.57 17.57 20.43 20.43 20.43 20.43 22.06 22.06 22.06 22.06 22.43 22.43 22.43 22.43
